# Phonons of ScAs3F18 in DFT: Sc3Si2As3F32

Calculated with VASP (r²SCAN+rVV10) and phonopy.

## The displacements

| Run | Atom | Displacement (Å) | Energy above the undisplaced cell (meV) | Restoring force over displacement (eV/Å²) | Electronic steps |
| --- | --- | --- | --- | --- | --- |
| 1 | F 1 | −0.0129 0.0153 −0.0001 | 1.82 | 7.603 | 9 |
| 2 | F 1 | −0.0135 −0.0066 −0.0132 | 5.82 | 28.349 | 9 |
| 3 | F 1 | −0.0137 −0.0063 0.0131 | 2.12 | 9.463 | 9 |
| 4 | F 5 | −0.0129 0.0153 −0.0001 | 1.85 | 7.236 | 9 |
| 5 | F 5 | −0.0135 −0.0066 −0.0132 | 1.48 | 6.258 | 9 |
| 6 | F 5 | −0.0137 −0.0063 0.0131 | 3.21 | 13.864 | 9 |
| 7 | F 9 | −0.0129 0.0153 −0.0001 | 2.70 | 11.132 | 9 |
| 8 | F 9 | −0.0135 −0.0066 −0.0132 | 1.94 | 8.140 | 9 |
| 9 | F 9 | −0.0137 −0.0063 0.0131 | 4.50 | 20.524 | 8 |
| 10 | F 17 | −0.0129 0.0153 −0.0001 | 1.97 | 7.907 | 9 |
| 11 | F 17 | −0.0135 −0.0066 −0.0132 | 5.87 | 28.546 | 9 |
| 12 | F 17 | −0.0137 −0.0063 0.0131 | 2.11 | 9.394 | 9 |
| 13 | F 25 | −0.0129 0.0153 −0.0001 | 4.07 | 17.187 | 9 |
| 14 | F 25 | −0.0135 −0.0066 −0.0132 | 1.56 | 5.723 | 9 |
| 15 | F 25 | −0.0137 −0.0063 0.0131 | 2.64 | 11.539 | 9 |
| 16 | F 33 | −0.0129 0.0153 −0.0001 | 3.25 | 14.323 | 9 |
| 17 | F 33 | −0.0135 −0.0066 −0.0132 | 1.45 | 5.169 | 9 |
| 18 | F 33 | −0.0137 −0.0063 0.0131 | 4.91 | 23.033 | 9 |
| 19 | F 45 | −0.0129 0.0153 −0.0001 | 1.67 | 6.910 | 9 |
| 20 | F 45 | −0.0135 −0.0066 −0.0132 | 3.35 | 14.779 | 9 |
| 21 | F 45 | −0.0137 −0.0063 0.0131 | 1.67 | 5.963 | 9 |
| 22 | F 49 | −0.0129 0.0153 −0.0001 | 4.24 | 21.231 | 9 |
| 23 | F 49 | −0.0135 −0.0066 −0.0132 | 1.21 | 4.933 | 9 |
| 24 | F 49 | −0.0137 −0.0063 0.0131 | 2.40 | 9.947 | 9 |
| 25 | F 57 | −0.0129 0.0153 −0.0001 | 3.05 | 12.812 | 9 |
| 26 | F 57 | −0.0135 −0.0066 −0.0132 | 1.62 | 6.127 | 9 |
| 27 | F 57 | −0.0137 −0.0063 0.0131 | 1.83 | 6.871 | 9 |
| 28 | Sc 73 | −0.0129 0.0153 −0.0001 | 4.03 | 18.432 | 9 |
| 29 | Sc 73 | −0.0135 −0.0066 −0.0132 | 3.76 | 17.087 | 9 |
| 30 | Sc 73 | −0.0137 −0.0063 0.0131 | 3.91 | 17.846 | 10 |
| 31 | As 77 | −0.0129 0.0153 −0.0001 | 8.62 | 41.685 | 9 |
| 32 | As 77 | −0.0135 −0.0066 −0.0132 | 12.19 | 59.452 | 9 |
| 33 | As 77 | −0.0137 −0.0063 0.0131 | 10.85 | 52.460 | 9 |
| 34 | As 81 | −0.0129 0.0153 −0.0001 | 11.53 | 55.260 | 9 |
| 35 | As 81 | −0.0135 −0.0066 −0.0132 | 8.74 | 42.743 | 9 |
| 36 | As 81 | −0.0137 −0.0063 0.0131 | 10.29 | 50.805 | 9 |
| 37 | F 1 | 0.0129 −0.0153 0.0001 | 1.91 | 7.607 | 9 |
| 38 | F 1 | 0.0135 0.0066 0.0132 | 5.68 | 25.697 | 8 |
| 39 | F 1 | 0.0137 0.0063 −0.0131 | 2.34 | 9.372 | 9 |
| 40 | F 5 | 0.0129 −0.0153 0.0001 | 1.77 | 7.477 | 9 |
| 41 | F 5 | 0.0135 0.0066 0.0132 | 1.71 | 6.269 | 9 |
| 42 | F 5 | 0.0137 0.0063 −0.0131 | 2.98 | 13.731 | 9 |
| 43 | F 9 | 0.0129 −0.0153 0.0001 | 2.38 | 10.759 | 9 |
| 44 | F 9 | 0.0135 0.0066 0.0132 | 2.00 | 8.085 | 9 |
| 45 | F 9 | 0.0137 0.0063 −0.0131 | 4.11 | 19.088 | 9 |
| 46 | F 17 | 0.0129 −0.0153 0.0001 | 1.90 | 7.960 | 10 |
| 47 | F 17 | 0.0135 0.0066 0.0132 | 5.76 | 26.048 | 8 |
| 48 | F 17 | 0.0137 0.0063 −0.0131 | 2.30 | 9.207 | 9 |
| 49 | F 25 | 0.0129 −0.0153 0.0001 | 3.70 | 18.287 | 9 |
| 50 | F 25 | 0.0135 0.0066 0.0132 | 1.40 | 5.678 | 9 |
| 51 | F 25 | 0.0137 0.0063 −0.0131 | 2.64 | 11.395 | 9 |
| 52 | F 33 | 0.0129 −0.0153 0.0001 | 3.09 | 13.896 | 9 |
| 53 | F 33 | 0.0135 0.0066 0.0132 | 1.31 | 5.160 | 9 |
| 54 | F 33 | 0.0137 0.0063 −0.0131 | 4.68 | 21.510 | 10 |
| 55 | F 45 | 0.0129 −0.0153 0.0001 | 1.79 | 6.999 | 9 |
| 56 | F 45 | 0.0135 0.0066 0.0132 | 3.38 | 15.588 | 9 |
| 57 | F 45 | 0.0137 0.0063 −0.0131 | 1.40 | 5.976 | 9 |
| 58 | F 49 | 0.0129 −0.0153 0.0001 | 4.68 | 19.887 | 9 |
| 59 | F 49 | 0.0135 0.0066 0.0132 | 1.46 | 4.968 | 9 |
| 60 | F 49 | 0.0137 0.0063 −0.0131 | 2.30 | 10.073 | 9 |
| 61 | F 57 | 0.0129 −0.0153 0.0001 | 2.85 | 13.305 | 9 |
| 62 | F 57 | 0.0135 0.0066 0.0132 | 1.52 | 6.076 | 9 |
| 63 | F 57 | 0.0137 0.0063 −0.0131 | 1.58 | 6.708 | 9 |
| 64 | As 81 | 0.0129 −0.0153 0.0001 | 11.42 | 55.393 | 9 |
| 65 | As 81 | 0.0135 0.0066 0.0132 | 9.33 | 43.818 | 9 |
| 66 | As 81 | 0.0137 0.0063 −0.0131 | 10.24 | 48.793 | 9 |
| 67 | Sc 73 | 0.0129 −0.0153 0.0001 | 4.03 | 18.437 | 9 |
| 68 | Sc 73 | 0.0135 0.0066 0.0132 | 3.76 | 17.083 | 9 |
| 69 | Sc 73 | 0.0137 0.0063 −0.0131 | 3.91 | 17.853 | 9 |
| 70 | As 77 | 0.0129 −0.0153 0.0001 | 8.62 | 41.697 | 8 |
| 71 | As 77 | 0.0135 0.0066 0.0132 | 12.19 | 59.477 | 9 |
| 72 | As 77 | 0.0137 0.0063 −0.0131 | 10.85 | 52.465 | 9 |

## The run that the report quotes

```
DAV:   3    -0.658547599375E+03    0.18284E-01   -0.18626E-01  1584   0.212E+00    0.779E-01
DAV:   4    -0.658548655196E+03   -0.10558E-02   -0.30884E-02  1432   0.961E-01    0.400E-01
DAV:   5    -0.658549191896E+03   -0.53670E-03   -0.71554E-03  1600   0.376E-01    0.826E-02
DAV:   6    -0.658549149551E+03    0.42346E-04   -0.56508E-04  1600   0.155E-01    0.290E-02
DAV:   7    -0.658549163007E+03   -0.13457E-04   -0.13318E-04  1608   0.460E-02    0.155E-02
DAV:   8    -0.658549158913E+03    0.40946E-05   -0.20953E-05  1152   0.294E-02    0.614E-03
DAV:   9    -0.658549158229E+03    0.68390E-06   -0.71506E-06   760   0.177E-02
   1 F= -.65854916E+03 E0= -.65854916E+03  d E =-.767267E-18
```

```
  FREE ENERGIE OF THE ION-ELECTRON SYSTEM (eV)
  ---------------------------------------------------
  free  energy   TOTEN  =      -658.54915823 eV

  energy  without entropy=     -658.54915823  energy(sigma->0) =     -658.54915823
 POSITION                                       TOTAL-FORCE (eV/Angst)
 -----------------------------------------------------------------------------------
    -19.58579      0.63811      0.65681         0.004160     -0.000340      0.005450
    -14.32152      0.60085      0.66840        -0.010608      0.003161     -0.000104
     -9.05725      0.56360      0.67999        -0.002715     -0.002175      0.002324
     -3.79298      0.52634      0.69158        -0.003856     -0.003373      0.000873
     -8.42552     -3.05208     -1.00496        -0.009589     -0.003962      0.002670
     -9.24562      4.15845     -1.02913        -0.001358      0.000250     -0.007189
    -11.55084      0.62957      6.20341        -0.001355     -0.000820     -0.002659
    -13.68979     -3.01483     -1.01655         0.009510     -0.006203     -0.017955
     -9.69075     -0.42281     -1.42553         0.006961     -0.007448     -0.007086
     -4.42648     -0.46007     -1.41394         0.012115     -0.011346     -0.011689
    -12.81607      3.25884      5.78285         0.007210     -0.005542     -0.006201
    -14.95502     -0.38555     -1.43712         0.004516     -0.002939     -0.010110
    -11.81146     -4.00943      0.98277         0.011164     -0.057890      0.007880
    -12.63155      3.20111      0.95861        -0.002643      0.002648      0.006842
     -7.36728      3.16385      0.97020        -0.001109      0.002964      0.007307
     -9.50624     -0.48054     -6.24977        -0.005626      0.001638      0.006788
     -8.92748      0.55677     -4.05804        -0.011000     -0.007050     -0.000252
    -11.23270     -2.97211      3.17450         0.185727     -0.010960      0.065325
    -12.05280      4.23842      3.15034        -0.002931     -0.005541      0.001399
    -14.19175      0.59403     -4.06963        -0.001700     -0.004812      0.001326
     -9.82437      3.12114     -3.22086        -0.004673      0.009751     -0.002412
    -12.12960     -0.40775      4.01168         0.011942      0.008337      0.003236
     -6.86533     -0.44500      4.02327         0.002806      0.003616     -0.001854
     -9.00428     -4.08940     -3.19669         0.002530      0.005071     -0.000469
    -12.94792     -1.98125      1.67683         0.083444     -0.289553      0.135479
     -7.68365     -2.01850      1.68842         0.005426     -0.010472      0.002025
     -8.50374      5.19203      1.66425         0.007374     -0.007259      0.001315
    -10.64270      1.54764     -5.55571         0.004187     -0.004522     -0.000343
    -13.37342      2.16753     -1.73477        -0.007460      0.009897     -0.002299
     -8.10916      2.13027     -1.72318        -0.011110      0.011804      0.000064
    -10.41438     -1.39861      5.50936        -0.005143      0.004092     -0.000762
    -12.55333     -5.04301     -1.71061        -0.004263      0.004574      0.001942
    -12.60098      3.14454     -3.88596         0.008479     -0.000552     -0.002791
    -14.90621     -0.38435      3.34658        -0.004198      0.007259      0.007545
     -9.64194     -0.42161      3.35817         0.007998     -0.003784     -0.002066
    -11.78089     -4.06600     -3.86179         0.005867     -0.002606      0.001273
     -6.73556     -0.45182     -0.71476         0.006892     -0.000749      0.001192
     -1.47129     -0.48908     -0.70317         0.003431      0.000264     -0.002776
    -17.26410     -0.37731     -0.73794         0.002325      0.005997     -0.000939
    -11.99983     -0.41457     -0.72635         0.007450      0.002672     -0.003400
    -16.63059      0.60909      1.36758        -0.013865      0.015066      0.014805
    -11.36632      0.57184      1.37917        -0.002716      0.007582      0.005334
     -6.10206      0.53458      1.39076        -0.006021      0.005523      0.010039
     -8.24101     -3.10981     -5.82920        -0.003879      0.003407      0.007153
    -14.25647     -4.00197      1.58480         0.029276     -0.028599     -0.014537
     -8.99220     -4.03923      1.59639        -0.013564      0.003441     -0.011572
     -9.81229      3.17131      1.57222        -0.000690      0.005807     -0.006511
    -11.95125     -0.47309     -5.64774        -0.001130      0.005643     -0.006192
     -5.03401     -1.55789     -4.18384         0.058548     -0.398514      0.103851
    -13.42360      2.16101      3.01294        -0.010551      0.012782     -0.007558
     -8.15933      2.12376      3.02453        -0.008521      0.010436     -0.005861
    -10.29828     -1.52063     -4.19543        -0.010106      0.006432     -0.005202
    -12.06487      4.18826     -1.64274        -0.000429     -0.004096      0.003034
     -6.80061      4.15100     -1.63115        -0.003093     -0.001674      0.005808
     -9.10583      0.62211      5.60139        -0.005312     -0.005314     -0.000057
    -11.24478     -3.02228     -1.61858         0.006944     -0.008474      0.016639
    -10.75371      1.77363     -0.71988         0.006638      0.007126     -0.005460
     -5.48944      1.73638     -0.70829         0.008130      0.000372     -0.001064
    -15.19788     -5.39965     -0.70730         0.008443     -0.009175     -0.006850
    -16.01798      1.81089     -0.73147         0.001894      0.013997     -0.002674
    -15.56764     -1.58735      0.66193        -0.014809      0.013868     -0.001843
    -10.30337     -1.62460      0.67352        -0.001973     -0.019891      0.004843
     -5.03910     -1.66186      0.68511        -0.005999     -0.004500      0.004592
     -5.85919      5.54868      0.66095        -0.006439      0.001914      0.004765
     -7.63347     -2.01199     -3.05930         0.011988     -0.013096      0.006470
    -16.02306      1.70692      4.13749         0.002658      0.003018      0.002507
    -10.75879      1.66966      4.14907         0.009711     -0.006261      0.005779
    -12.89774     -1.97473     -3.07089         0.009985     -0.010769      0.005657
     -6.15087      0.53338     -3.39294         0.196264     -0.128682     -0.206460
     -8.45609     -2.99551      3.83960        -0.007502      0.001189      0.000034
     -9.27619      4.21503      3.81544        -0.005654      0.002179      0.000921
    -11.41514      0.57063     -3.40453        -0.008296      0.002284      0.001347
    -15.38276     -3.49350     -0.02268         0.027511      0.006156      0.045900
    -10.11849     -3.53075     -0.01109         0.050944      0.026645     -0.043976
    -10.93858      3.67978     -0.03526         0.004428     -0.005171      0.005087
     -5.67432      3.64253     -0.02367         0.004035     -0.005872     -0.004378
     -0.00000      0.00000      0.00000        -0.010975      0.004942     -0.003797
    -15.79281      0.11177     -0.03477         0.023490     -0.039278      0.001687
    -10.52854      0.07451     -0.02318        -0.012965      0.003548      0.002736
     -5.26427      0.03726     -0.01159        -0.009843      0.011816     -0.003653
    -12.72506     -3.45311      2.54668        -0.646762      0.898959     -0.102018
     -7.47365     -3.47505      2.55820         0.012174     -0.009318      0.002808
     -8.29374      3.73549      2.53403        -0.005282     -0.014019     -0.004133
    -10.43269      0.09109     -4.68593         0.012497     -0.009681     -0.002373
    -13.58343      3.62408     -2.60455        -0.000005      0.006726      0.002362
     -8.31916      3.58682     -2.59296         0.035725     -0.023793     -0.000007
    -10.62438      0.05793      4.63958        -0.005986      0.011847      0.000409
    -12.76333     -3.58646     -2.58039        -0.009094      0.019376      0.002709
 -----------------------------------------------------------------------------------
    total drift:                               -0.008448      0.011516     -0.002645
```

## Frequencies at the wave vectors that the supercell holds, in THz

(0.250, 0.250, 0.250): 1.32 1.47 1.65 1.73 1.89 2.07 2.30 2.42 2.56 2.69 2.71 2.97 3.20 3.34 3.42 4.24 4.28 4.62 5.75 6.22 6.63 6.77 6.95 7.21 7.30 7.56 7.92 8.40 8.54 8.72 9.30 9.70 9.88 10.05 10.28 10.45 10.64 10.73 10.82 11.00 11.15 11.24 11.46 11.62 11.84 12.07 12.32 13.26 13.71 14.36 15.00 15.25 15.54 17.53 18.62 19.89 20.05 20.65 21.64 21.82 22.22 22.39 22.48 22.94 23.09 23.39

(0.500, 0.500, 0.500): 1.57 1.64 1.97 2.00 2.10 2.19 2.36 2.51 2.65 2.77 2.82 2.89 3.09 3.24 3.44 4.00 4.27 4.61 5.75 6.00 6.76 6.76 6.97 7.39 7.58 8.07 8.08 8.42 8.59 8.65 9.29 9.72 9.80 10.02 10.06 10.38 10.68 10.71 10.93 11.00 11.25 11.57 11.67 11.72 12.01 12.02 12.21 12.27 13.92 14.42 14.89 14.99 15.52 17.64 18.70 19.86 19.92 20.67 21.69 21.79 22.22 22.54 22.56 22.67 23.15 23.42

Further known sources of error: the phonons' missing dipole–dipole term.
